# Searches of neighbouring compositions: Lu9Nb2Tl

DFT here is VASP in r²SCAN+rVV10. “The potential” is a learned interatomic potential.

Lu7NbTl, as DFT relaxed it:
P-62m; a 8.926, b 8.926, c 6.899, α 90.0, β 90.0, γ 120.0
Lu 2d 0.667 0.333 0.500
Lu 3g 0.000 0.716 0.500
Lu 3f 0.691 0.000 0.000
Lu 6i 0.625 0.625 0.764
Nb 2c 0.333 0.667 0.000
Tl 2e 0.000 0.000 0.766
Lu has 11 to 13 neighbours at 3.09–3.64 Å; Nb has 11 neighbours at 3.09–3.45 Å; Tl has 10 neighbours at 3.13–3.35 Å.

The relaxation of Lu7NbTl on the coarser k-mesh, printed by the script:
step   energy/eV  volume/Å³  force/(eV/Å)  pressure/GPa  cycles
   1   -680.2848    477.564        0.2459        -0.289      18
   2  -680.26453    468.075        0.2482         0.995      24
   3  -680.33595    475.858        0.0647         -0.16      23
   4   -680.3377    476.013         0.009        -0.151      20

VASP's OSZICAR for Lu7NbTl, on the final 5×5×5 k-mesh:
       N       E                     dE             d eps       ncg     rms          rms(c)
DAV:   1    -0.682195177716E+03   -0.68220E+03   -0.12516E+01 10488   0.184E+01    0.279E+01
DAV:   2    -0.684172883030E+03   -0.19777E+01   -0.21948E+01 12728   0.227E+01    0.163E+01
DAV:   3    -0.680056048707E+03    0.41168E+01   -0.11103E+01 10952   0.146E+01    0.307E+00
DAV:   4    -0.680335481625E+03   -0.27943E+00   -0.41021E+00 10864   0.114E+01    0.308E+00
DAV:   5    -0.680330622187E+03    0.48594E-02   -0.71853E-01  9272   0.317E+00    0.263E+00
DAV:   6    -0.680344125018E+03   -0.13503E-01   -0.93000E-02  9768   0.143E+00    0.177E+00
DAV:   7    -0.680346704393E+03   -0.25794E-02   -0.39595E-02 10424   0.285E+00    0.433E-01
DAV:   8    -0.680349349637E+03   -0.26452E-02   -0.13667E-02  9808   0.573E-01    0.811E-01
DAV:   9    -0.680350430669E+03   -0.10810E-02   -0.38937E-03 10104   0.424E-01    0.690E-01
DAV:  10    -0.680350794621E+03   -0.36395E-03   -0.17988E-03 10312   0.262E-01    0.351E-01
DAV:  11    -0.680351135589E+03   -0.34097E-03   -0.12182E-03  9040   0.246E-01    0.245E-01
DAV:  12    -0.680351125528E+03    0.10061E-04   -0.37384E-04  9648   0.119E-01    0.128E-01
DAV:  13    -0.680351195383E+03   -0.69854E-04   -0.18211E-04  7808   0.742E-02    0.710E-02
DAV:  14    -0.680351210117E+03   -0.14734E-04   -0.56338E-05  5776   0.513E-02    0.672E-02
DAV:  15    -0.680351231586E+03   -0.21469E-04   -0.10908E-05  4816   0.381E-02    0.286E-02
DAV:  16    -0.680351222618E+03    0.89681E-05   -0.16847E-05  5384   0.163E-02    0.208E-02
DAV:  17    -0.680351220250E+03    0.23682E-05   -0.25617E-06  4096   0.946E-03
   1 F= -.68035122E+03 E0= -.68031529E+03  d E =-.718541E-01

Lu6NbTl, as DFT relaxed it:
C2/m; a 12.158, b 3.565, c 19.708, α 90.0, β 90.3, γ 90.0
Lu 4i 0.522 0.500 0.917
Lu 4i 0.985 0.000 0.382
Lu 4i 0.749 0.500 0.352
Lu 4i 0.751 0.000 0.868
Lu 4i 0.639 0.000 0.490
Lu 4i 0.923 0.500 0.762
Nb 4i 0.831 0.500 0.987
Tl 4i 0.637 0.500 0.760
Lu has 12 or 13 neighbours at 3.02–3.73 Å; Nb has 9 neighbours at 2.70–3.24 Å; Tl has 9 neighbours at 3.11–3.48 Å.

The relaxation of Lu6NbTl on the coarser k-mesh, printed by the script:
step   energy/eV  volume/Å³  force/(eV/Å)  pressure/GPa  cycles
   1  -605.84361    426.754         0.259        -0.298      37
   2  -605.81253    418.275        0.2532          1.04      24
   3  -605.86371    426.808        0.0769        -0.192      25
   4  -605.86672    426.595        0.0178          -0.1      23
   5   -605.8667    427.054        0.0116        -0.171      25

VASP's OSZICAR for Lu6NbTl, on the final 10×6×2 k-mesh:
       N       E                     dE             d eps       ncg     rms          rms(c)
DAV:   1    -0.671361129248E+03   -0.67136E+03   -0.12857E+02 39630   0.386E+01    0.412E+01
DAV:   2    -0.173369361013E+04   -0.10623E+04   -0.72450E+03 39825   0.219E+02    0.249E+02
DAV:   3    -0.671863958119E+03    0.10618E+04   -0.57165E+03 46140   0.229E+02    0.677E+01
DAV:   4    -0.600982410893E+03    0.70882E+02   -0.89002E+02 33945   0.954E+01    0.354E+01
DAV:   5    -0.601705481559E+03   -0.72307E+00   -0.22141E+02 37965   0.341E+01    0.189E+01
DAV:   6    -0.607713889134E+03   -0.60084E+01   -0.80087E+01 40905   0.148E+01    0.188E+01
DAV:   7    -0.607739853775E+03   -0.25965E-01   -0.11234E+01 41100   0.861E+00    0.172E+01
DAV:   8    -0.608069269690E+03   -0.32942E+00   -0.23311E+00 38745   0.318E+00    0.144E+01
DAV:   9    -0.608563938367E+03   -0.49467E+00   -0.12414E+00 37095   0.599E+00    0.125E+01
DAV:  10    -0.608412220313E+03    0.15172E+00   -0.17887E-01 36990   0.128E+00    0.117E+01
DAV:  11    -0.607894505815E+03    0.51771E+00   -0.78626E-01 36030   0.905E+00    0.775E+00
DAV:  12    -0.607018765548E+03    0.87574E+00   -0.92263E-01 39630   0.402E+00    0.594E+00
DAV:  13    -0.606858267698E+03    0.16050E+00   -0.14958E-01 38220   0.157E+00    0.540E+00
DAV:  14    -0.606824747393E+03    0.33520E-01   -0.31811E-02 37590   0.654E-01    0.530E+00
DAV:  15    -0.606905733665E+03   -0.80986E-01   -0.10531E-02 35775   0.556E-01    0.547E+00
DAV:  16    -0.605970046785E+03    0.93569E+00   -0.16718E+00 36795   0.539E+00    0.265E+00
DAV:  17    -0.605927687616E+03    0.42359E-01   -0.38573E-01 39660   0.915E+00    0.166E+00
DAV:  18    -0.605903592279E+03    0.24095E-01   -0.14580E-01 36285   0.368E+00    0.119E+00
DAV:  19    -0.605910427347E+03   -0.68351E-02   -0.47500E-02 36345   0.719E-01    0.103E+00
DAV:  20    -0.605901527736E+03    0.88996E-02   -0.10422E-02 39030   0.968E-01    0.863E-01
DAV:  21    -0.605899355863E+03    0.21719E-02   -0.10510E-02 37650   0.911E-01    0.708E-01
DAV:  22    -0.605887929769E+03    0.11426E-01   -0.32791E-02 35175   0.221E+00    0.650E-01
DAV:  23    -0.605889961685E+03   -0.20319E-02   -0.76525E-03 33720   0.323E-01    0.470E-01
DAV:  24    -0.605889778218E+03    0.18347E-03   -0.94318E-04 38595   0.213E-01    0.409E-01
DAV:  25    -0.605890004273E+03   -0.22605E-03   -0.50155E-04 36195   0.354E-01    0.420E-01
DAV:  26    -0.605889876087E+03    0.12819E-03   -0.90449E-04 36375   0.542E-01    0.407E-01
DAV:  27    -0.605889812097E+03    0.63991E-04   -0.46088E-04 41235   0.176E-01    0.413E-01
DAV:  28    -0.605889837869E+03   -0.25772E-04   -0.13630E-04 37095   0.576E-02    0.379E-01
DAV:  29    -0.605889874433E+03   -0.36564E-04   -0.78730E-05 30630   0.804E-02    0.369E-01
DAV:  30    -0.605890070049E+03   -0.19562E-03   -0.30056E-04 30660   0.108E-01    0.306E-01
DAV:  31    -0.605890076718E+03   -0.66688E-05   -0.10171E-04 35250   0.724E-02    0.245E-01
DAV:  32    -0.605889885010E+03    0.19171E-03   -0.62161E-05 31725   0.685E-02    0.194E-01
DAV:  33    -0.605889841019E+03    0.43990E-04   -0.22519E-05 26325   0.236E-02    0.169E-01
DAV:  34    -0.605889848202E+03   -0.71821E-05   -0.32246E-06 15855   0.239E-02    0.158E-01
DAV:  35    -0.605889795575E+03    0.52626E-04   -0.97085E-06 17745   0.384E-02    0.123E-01
DAV:  36    -0.605889715437E+03    0.80139E-04   -0.42314E-05 28710   0.501E-02    0.674E-02
DAV:  37    -0.605889710877E+03    0.45597E-05   -0.11417E-05 21825   0.321E-02
   1 F= -.60588971E+03 E0= -.60584375E+03  d E =-.919119E-01

Lu4NbTl, as DFT relaxed it:
P4/nmm (origin choice 1); a 3.486, b 3.486, c 25.409, α 90.0, β 90.0, γ 90.0
Lu 2c 0.000 0.500 0.237
Lu 2c 0.000 0.500 0.048
Lu 2c 0.000 0.500 0.399
Lu 2c 0.000 0.500 0.857
Nb 2c 0.500 0.000 0.475
Tl 2c 0.000 0.500 0.682
Lu has 12 or 13 neighbours at 3.13–4.11 Å; Nb has 9 neighbours at 2.78–3.20 Å; Tl has 8 neighbours at 3.21 Å.

The relaxation of Lu4NbTl on the coarser k-mesh, printed by the script:
step   energy/eV  volume/Å³  force/(eV/Å)  pressure/GPa  cycles
   1  -456.70482    309.314        0.1671        -0.451      31
   2  -456.69034    303.167        0.1841         0.929      29
   3  -456.71697      307.9        0.0247         0.014      35
   4  -456.71773    308.785        0.0249        -0.488      36
   5  -456.71786    308.312         0.011        -0.463      31
   6  -456.71752     307.03        0.0125        -0.126      42
   7  -456.71787    307.426        0.0035         0.271      44
   8  -456.67693    315.296        0.1233        -1.375      35
   9  -456.71629    309.557        0.0238         -0.37      26
  10  -456.71738    309.033        0.0108        -0.273      52
  11   -456.6883    309.033        0.1115        -0.281      52
  12  -456.66636    302.893        0.1052         0.992      47
  13  -456.69377    308.777        0.0151        -0.087      58

VASP's OSZICAR for Lu4NbTl, on the final 10×10×2 k-mesh:
       N       E                     dE             d eps       ncg     rms          rms(c)
DAV:   1     0.441708588952E+04    0.44171E+04   -0.85028E+04 19155   0.617E+03
DAV:   2     0.693126207641E+03   -0.37240E+04   -0.34939E+04 16950   0.165E+03
DAV:   3    -0.297016031170E+03   -0.99014E+03   -0.95523E+03 14490   0.515E+02
DAV:   4    -0.472979554105E+03   -0.17596E+03   -0.16976E+03 19365   0.177E+02
DAV:   5    -0.496677421760E+03   -0.23698E+02   -0.23109E+02 19320   0.510E+01
DAV:   6    -0.499705551575E+03   -0.30281E+01   -0.30087E+01 22890   0.181E+01    0.157E+02
DAV:   7    -0.457856760221E+03    0.41849E+02   -0.12616E+01 17025   0.204E+01    0.970E+01
DAV:   8    -0.458672541020E+03   -0.81578E+00   -0.23208E+01 21645   0.148E+01    0.681E+01
DAV:   9    -0.456723963250E+03    0.19486E+01   -0.54278E+00 18270   0.579E+00    0.558E+01
DAV:  10    -0.456766017211E+03   -0.42054E-01   -0.23310E+00 21585   0.743E+00    0.289E+01
DAV:  11    -0.456935547766E+03   -0.16953E+00   -0.23096E+00 18720   0.546E+00    0.338E+00
DAV:  12    -0.456758100347E+03    0.17745E+00   -0.54136E-01 21510   0.325E+00    0.259E+00
DAV:  13    -0.456724441088E+03    0.33659E-01   -0.39965E-01 20685   0.247E+00    0.203E+00
DAV:  14    -0.456743201047E+03   -0.18760E-01   -0.17024E-01 18735   0.256E+00    0.716E+00
DAV:  15    -0.456721955531E+03    0.21246E-01   -0.92206E-02 20025   0.192E+00    0.609E+00
DAV:  16    -0.456719162775E+03    0.27928E-02   -0.44578E-02 19650   0.129E+00    0.563E+00
DAV:  17    -0.456718404809E+03    0.75797E-03   -0.17235E-02 19665   0.479E-01    0.500E+00
DAV:  18    -0.456720209322E+03   -0.18045E-02   -0.23883E-02 20385   0.514E-01    0.210E+00
DAV:  19    -0.456720726981E+03   -0.51766E-03   -0.14084E-02 22245   0.645E-01    0.206E+00
DAV:  20    -0.456720849600E+03   -0.12262E-03   -0.45087E-03 20310   0.500E-01    0.133E+00
DAV:  21    -0.456720377260E+03    0.47234E-03   -0.11726E-03 20550   0.276E-01    0.883E-01
DAV:  22    -0.456719971398E+03    0.40586E-03   -0.14642E-03 20610   0.531E-01    0.407E-01
DAV:  23    -0.456719963942E+03    0.74560E-05   -0.56264E-04 19635   0.191E-01    0.238E-01
DAV:  24    -0.456720001218E+03   -0.37277E-04   -0.18200E-04 19785   0.678E-02    0.192E-01
DAV:  25    -0.456720072841E+03   -0.71622E-04   -0.87261E-05 18435   0.991E-02    0.291E-02
DAV:  26    -0.456720120350E+03   -0.47510E-04   -0.58996E-05 17475   0.380E-02    0.399E-02
DAV:  27    -0.456720112999E+03    0.73514E-05   -0.10772E-05 11955   0.345E-02    0.737E-02
DAV:  28    -0.456720130878E+03   -0.17879E-04   -0.12222E-05 13350   0.500E-02    0.511E-02
DAV:  29    -0.456720172207E+03   -0.41329E-04   -0.10417E-05 10800   0.247E-02    0.861E-03
DAV:  30    -0.456720183206E+03   -0.10999E-04   -0.36536E-06  9285   0.191E-02    0.145E-02
DAV:  31    -0.456720182684E+03    0.52278E-06   -0.32880E-06  8250   0.196E-02
   1 F= -.45672018E+03 E0= -.45669376E+03  d E =-.528437E-01

Lu5NbTl, as DFT relaxed it:
C2/m; a 12.000, b 3.549, c 17.374, α 90.0, β 98.7, γ 90.0
Lu 4i 0.788 0.500 0.656
Lu 4i 0.516 0.500 0.757
Lu 4i 0.916 0.500 0.904
Lu 4i 0.653 0.500 0.941
Lu 4i 0.957 0.500 0.408
Nb 4i 0.667 0.500 0.487
Tl 4i 0.737 0.000 0.797
Lu has 12 or 13 neighbours at 3.08–3.94 Å; Nb has 9 neighbours at 2.66–3.21 Å; Tl has 9 neighbours at 3.16–3.51 Å.

The relaxation of Lu5NbTl on the coarser k-mesh, printed by the script:
step   energy/eV  volume/Å³  force/(eV/Å)  pressure/GPa  cycles
   1  -531.20518    365.607        0.3323        -0.329      20
   2  -531.20556    365.607        0.3333        -0.532      31
   3  -531.17994    358.343        0.3341          0.93      21
   4  -531.22577    365.119        0.1181        -0.176      21
   5  -531.22939    365.292        0.0332        -0.153      18
   6  -531.22949    365.724        0.0065        -0.224      19

VASP's OSZICAR for Lu5NbTl, on the final 10×6×2 k-mesh:
       N       E                     dE             d eps       ncg     rms          rms(c)
DAV:   1    -0.542742296333E+03   -0.54274E+03   -0.63908E+01 33060   0.363E+01    0.306E+01
DAV:   2    -0.632642013084E+03   -0.89900E+02   -0.32496E+02 36645   0.105E+02    0.102E+02
DAV:   3    -0.532460642793E+03    0.10018E+03   -0.33653E+02 35580   0.779E+01    0.151E+01
DAV:   4    -0.532436940708E+03    0.23702E-01   -0.57826E+01 32265   0.229E+01    0.119E+01
DAV:   5    -0.533353311593E+03   -0.91637E+00   -0.21995E+01 32940   0.111E+01    0.687E+00
DAV:   6    -0.531882349168E+03    0.14710E+01   -0.49255E+00 34575   0.144E+01    0.568E+00
DAV:   7    -0.532053722886E+03   -0.17137E+00   -0.10286E+00 35475   0.855E+00    0.345E+00
DAV:   8    -0.531943017690E+03    0.11071E+00   -0.15989E-01 31800   0.160E+00    0.340E+00
DAV:   9    -0.531723710723E+03    0.21931E+00   -0.11578E-01 33600   0.187E+00    0.256E+00
DAV:  10    -0.531473935054E+03    0.24978E+00   -0.21615E-01 34320   0.203E+00    0.213E+00
DAV:  11    -0.531461215184E+03    0.12720E-01   -0.39674E-02 31905   0.948E-01    0.176E+00
DAV:  12    -0.531294944885E+03    0.16627E+00   -0.22310E-01 31125   0.260E+00    0.121E+00
DAV:  13    -0.531214207906E+03    0.80737E-01   -0.45590E-01 34995   0.450E+00    0.749E-01
DAV:  14    -0.531224003676E+03   -0.97958E-02   -0.11527E-01 31980   0.152E+00    0.946E-01
DAV:  15    -0.531224129559E+03   -0.12588E-03   -0.99325E-03 33330   0.177E+00    0.823E-01
DAV:  16    -0.531226943283E+03   -0.28137E-02   -0.83892E-03 29190   0.223E+00    0.770E-01
DAV:  17    -0.531227839042E+03   -0.89576E-03   -0.93262E-03 29535   0.382E-01    0.697E-01
DAV:  18    -0.531226599888E+03    0.12392E-02   -0.12555E-03 32595   0.481E-01    0.533E-01
DAV:  19    -0.531225222786E+03    0.13771E-02   -0.15900E-03 32625   0.736E-01    0.358E-01
DAV:  20    -0.531224899598E+03    0.32319E-03   -0.17450E-03 33030   0.539E-01    0.345E-01
DAV:  21    -0.531224536254E+03    0.36334E-03   -0.72383E-04 30240   0.642E-01    0.282E-01
DAV:  22    -0.531224538359E+03   -0.21048E-05   -0.18017E-03 33660   0.128E+00    0.109E-01
DAV:  23    -0.531224655563E+03   -0.11720E-03   -0.14402E-03 30870   0.295E-01    0.102E-01
DAV:  24    -0.531224758372E+03   -0.10281E-03   -0.10264E-03 23865   0.873E-02    0.105E-01
DAV:  25    -0.531224754664E+03    0.37073E-05   -0.48981E-05 17265   0.741E-02    0.987E-02
DAV:  26    -0.531224791619E+03   -0.36954E-04   -0.15084E-05 18210   0.101E-01    0.740E-02
DAV:  27    -0.531224754931E+03    0.36687E-04   -0.77858E-05 23310   0.328E-01    0.376E-02
DAV:  28    -0.531224774559E+03   -0.19628E-04   -0.46817E-05 24330   0.377E-02    0.188E-02
DAV:  29    -0.531224773350E+03    0.12094E-05   -0.16043E-05 16095   0.220E-02
   1 F= -.53122477E+03 E0= -.53119634E+03  d E =-.568742E-01

Lu5Tl3, as DFT relaxed it:
P63/mcm; a 8.753, b 8.753, c 6.409, α 90.0, β 90.0, γ 120.0
Lu 4d 0.333 0.667 0.500
Lu 6g 0.000 0.765 0.250
Tl 6g 0.000 0.401 0.250
Lu has 14 or 15 neighbours at 3.06–3.81 Å; Tl has 9 neighbours at 3.06–3.52 Å.

The relaxation of Lu5Tl3 on the coarser k-mesh, printed by the script:
step   energy/eV  volume/Å³  force/(eV/Å)  pressure/GPa  cycles
   1  -694.94818     424.98        0.2724         0.081      13
   2  -694.91748    416.534        0.2638         1.398      22
   3  -694.99859    425.066        0.0743        -0.119      18
   4  -695.00005    425.305        0.0441        -0.052      15
   5  -695.00172    425.247        0.0072        -0.108      15

VASP's OSZICAR for Lu5Tl3, on the final 5×5×5 k-mesh:
       N       E                     dE             d eps       ncg     rms          rms(c)
DAV:   1    -0.695045884490E+03   -0.69505E+03   -0.67530E+00  7120   0.131E+01    0.233E+00
DAV:   2    -0.694962655220E+03    0.83229E-01   -0.11751E+00  8288   0.715E+00    0.621E-01
DAV:   3    -0.694994485840E+03   -0.31831E-01   -0.21314E-01 10112   0.138E+00    0.688E-01
DAV:   4    -0.694999747677E+03   -0.52618E-02   -0.19889E-02 10872   0.527E-01    0.631E-01
DAV:   5    -0.695012323037E+03   -0.12575E-01   -0.89526E-03  8096   0.437E-01    0.239E-01
DAV:   6    -0.695014818459E+03   -0.24954E-02   -0.37917E-03  7712   0.370E-01    0.128E-01
DAV:   7    -0.695014802141E+03    0.16318E-04   -0.90345E-04  8848   0.130E-01    0.811E-02
DAV:   8    -0.695014684086E+03    0.11805E-03   -0.17334E-04  8760   0.455E-02    0.547E-02
DAV:   9    -0.695014508357E+03    0.17573E-03   -0.91435E-05  7880   0.493E-02    0.372E-03
DAV:  10    -0.695014555743E+03   -0.47385E-04   -0.25012E-05  5752   0.218E-02    0.338E-03
DAV:  11    -0.695014544911E+03    0.10832E-04   -0.33333E-06  3520   0.122E-02    0.146E-03
DAV:  12    -0.695014545629E+03   -0.71812E-06   -0.14425E-06  3384   0.102E-02
   1 F= -.69501455E+03 E0= -.69497905E+03  d E =-.709960E-01

The lowest states of the two searches for Lu8Nb2Tl, in the potential:
group  atoms  Å³/atom  meV/atom
C2/m      11    26.15       0.0
C2/m      11    26.15       0.0
Cm        22    26.16       6.4
Cm        22    26.17       8.3
Pm        22    26.16       8.6
P1        44    25.92      10.3
Cm        22    26.23      12.4
P1        44    25.98      15.7
P1        44    26.12      16.2
P1        44    26.08      16.7
P1        44    25.90      18.8
P1        44    26.24      19.2

The lowest of them:
C2/m; a 19.473, b 3.597, c 8.524, α 90.0, β 105.5, γ 90.0
Lu 4i 0.192 0.000 0.364
Lu 4i 0.362 0.000 0.330
Lu 4i 0.461 0.000 0.768
Lu 4i 0.108 0.000 0.971
Nb 4i 0.257 0.000 0.891
Tl 2c 0.000 0.000 0.500
Lu has 12 or 13 neighbours at 3.13–3.83 Å; Nb has 9 neighbours at 2.66–3.18 Å; Tl has 8 neighbours at 3.16–3.24 Å.

The lowest states of the two searches for Lu6NbTl, in the potential:
group  atoms  Å³/atom  meV/atom
C2/m      16    26.67       0.0
C2/m      16    26.45       7.0
Pmmn      32    26.65       7.0
Pmmn      32    26.65       7.0
C2/m      32    26.65       8.5
C2/m      32    26.65       8.5
Pmma      32    26.64      11.3
Pmma      32    26.63      11.3
Cm        16    26.56      11.9
Cm        16    26.64      13.1
Pm        16    26.64      13.8
C2/m      16    25.82      13.9

The lowest of them:
C2/m; a 12.247, b 3.545, c 19.661, α 90.0, β 90.1, γ 90.0
Lu 4i 0.523 0.500 0.916
Lu 4i 0.983 0.000 0.381
Lu 4i 0.748 0.500 0.352
Lu 4i 0.752 0.000 0.869
Lu 4i 0.638 0.000 0.489
Lu 4i 0.923 0.500 0.762
Nb 4i 0.833 0.500 0.987
Tl 4i 0.638 0.500 0.761
Lu has 12 or 13 neighbours at 3.03–3.71 Å; Nb has 9 neighbours at 2.74–3.24 Å; Tl has 9 neighbours at 3.10–3.49 Å.

The lowest states of the two searches for Lu5NbTl, in the potential:
group  atoms  Å³/atom  meV/atom
C2/m      14    26.11       0.0
Cm        28    26.14       9.7
Cm        14    26.35      10.4
Cm        28    26.27      15.7
Cm        28    26.29      16.6
Cm        14    26.14      17.0
Cmc21     14    25.84      20.6
P21/m     28    25.68      24.8
Pm        28    25.79      25.2
Pm        28    25.77      25.3
Cm        14    25.83      25.8
P21/m     28    25.73      25.9

The lowest of them:
C2/m; a 12.113, b 3.531, c 17.313, α 90.0, β 99.1, γ 90.0
Lu 4i 0.789 0.500 0.657
Lu 4i 0.514 0.500 0.757
Lu 4i 0.916 0.500 0.904
Lu 4i 0.654 0.500 0.941
Lu 4i 0.955 0.500 0.407
Nb 4i 0.665 0.500 0.484
Tl 4i 0.735 0.000 0.796
Lu has 12 or 13 neighbours at 3.10–3.99 Å; Nb has 9 neighbours at 2.70–3.21 Å; Tl has 9 neighbours at 3.14–3.55 Å.

The lowest states of the two searches for Lu7NbTl, in the potential:
group  atoms  Å³/atom  meV/atom
P-62m     18    26.53       0.0
P-62m     18    26.53       0.0
Ima2      18    26.51       6.4
Ima2      18    26.52       6.4
Imm2      18    26.51       8.9
Imm2      18    26.50       8.9
P1        36    26.59       9.2
P1        36    26.59      10.2
Cmc21     36    26.63      11.1
P-6       18    26.80      11.8
Cm        18    26.79      12.1
P-6       27    26.72      14.4

The lowest of them:
P-62m; a 8.904, b 8.904, c 6.955, α 90.0, β 90.0, γ 120.0
Lu 2d 0.667 0.333 0.500
Lu 3g 0.000 0.723 0.500
Lu 3f 0.695 0.000 0.000
Lu 6i 0.623 0.623 0.762
Nb 2c 0.333 0.667 0.000
Tl 2e 0.000 0.000 0.774
Lu has 11 to 13 neighbours at 3.10–3.65 Å; Nb has 11 neighbours at 3.10–3.48 Å; Tl has 10 neighbours at 3.12–3.36 Å.

The lowest states of the two searches for Lu7Nb2Tl, in the potential:
group   atoms  Å³/atom  meV/atom
P4/nmm     20    25.96       0.0
P4mm       10    25.97       0.5
Pmma       20    25.72       0.9
Pmma       20    25.72       0.9
P4mm       20    26.00       6.0
P4mm       10    26.04       6.8
P4mm       10    26.04       6.8
P4mm       20    25.76       8.0
P4mm       20    26.04       9.3
P4mm       10    26.04      11.8
P4mm       20    25.81      19.9
Cm         30    25.99      20.9

The lowest of them:
P4/nmm (origin choice 1); a 3.483, b 3.483, c 42.808, α 90.0, β 90.0, γ 90.0
Lu 2c 0.000 0.500 0.769
Lu 2c 0.500 0.000 0.825
Lu 2c 0.500 0.000 0.119
Lu 2c 0.500 0.000 0.939
Lu 2c 0.000 0.500 0.288
Lu 2c 0.500 0.000 0.344
Lu 2c 0.500 0.000 0.440
Nb 2c 0.500 0.000 0.015
Nb 2c 0.500 0.000 0.515
Tl 2c 0.500 0.000 0.608
Lu has 12 or 13 neighbours at 3.14–4.09 Å; Nb has 9 neighbours at 2.77–3.24 Å; Tl has 8 neighbours at 3.20 Å.

The lowest states of the two searches for Lu4NbTl, in the potential:
group   atoms  Å³/atom  meV/atom
P4/nmm     12    25.78       0.0
Pmmn       12    25.13       9.3
Pmmn       12    25.14       9.3
P4mm       12    25.85      10.2
Pm         24    26.08      21.6
P4mm       12    25.83      23.5
P-1        24    25.70      24.6
Cc         24    25.39      27.7
Cmcm       12    25.25      28.7
P21/m      24    25.25      32.8
P21/m      24    25.41      39.2
P1         24    25.26      41.0

The lowest of them:
P4/nmm (origin choice 1); a 3.496, b 3.496, c 25.301, α 90.0, β 90.0, γ 90.0
Lu 2c 0.000 0.500 0.238
Lu 2c 0.000 0.500 0.048
Lu 2c 0.000 0.500 0.398
Lu 2c 0.000 0.500 0.857
Nb 2c 0.500 0.000 0.475
Tl 2c 0.000 0.500 0.682
Lu has 12 or 13 neighbours at 3.14–4.06 Å; Nb has 9 neighbours at 2.78–3.21 Å; Tl has 8 neighbours at 3.19–3.20 Å.
